# A search for the whole electrode reaction for F2-1: Mg3Ga2B4O12

Its self-consistent runs, the preliminary ones and those for corrections included. Energies and band edges depend on the cutoff and k-points, and different programs and functionals share no zero
| Program | Functional | Cutoff (eV) | Cell | Å³/atom | k-points | Energy (eV) | Pressure (GPa) | Largest force (eV/Å) |
| --- | --- | --- | --- | --- | --- | --- | --- | --- |
| VASP | r2scan+rvv10 (spin) | 500 | Ga2B2O6 | 8.589 | 13 | −95.07110 |  | 0.0368 |
| VASP | r2scan+rvv10 | 600 | Ga2B2O6 | 8.534 | 10 | −95.09014 | 0.022 | 0.0010 |
| VASP | r2scan+rvv10 | 600 | Ga2B2O6 | 8.534 | 32 | −95.09104 | 0.049 | 0.0010 |
| VASP | r2scan+rvv10 (spin) | 500 | Mg8B8O20 | 9.500 | 8 | −310.24370 |  | 0.1253 |
| VASP | r2scan+rvv10 | 600 | Mg8B8O20 | 9.356 | 6 | −310.29608 | −0.010 | 0.0275 |
| VASP | r2scan+rvv10 | 600 | Mg8B8O20 | 9.356 | 21 | −310.29709 | 0.003 | 0.0279 |
| VASP | r2scan+rvv10 (spin) | 500 | Mg4Ga4B4O16 | 9.406 | 9 | −255.09398 |  | 0.1736 |
| VASP | r2scan+rvv10 | 600 | Mg4Ga4B4O16 | 9.301 | 8 | −255.14340 | 0.011 | 0.0095 |
| VASP | r2scan+rvv10 | 600 | Mg4Ga4B4O16 | 9.301 | 24 | −255.14543 | 0.010 | 0.0096 |
| VASP | r2scan+rvv10 (spin) | 500 | Li8B7 | 10.120 | 10 | −87.21470 |  | 0.0824 |
| VASP | r2scan+rvv10 | 600 | Li8B7 | 10.092 | 14 | −87.23189 | 0.002 | 0.0067 |
| VASP | r2scan+rvv10 | 600 | Li8B7 | 10.092 | 42 | −87.24188 | −0.116 | 0.0066 |
| VASP | r2scan+rvv10 (spin) | 500 | Li4Ga2 | 15.294 | 16 | −40.03833 |  | 0.0883 |
| VASP | r2scan+rvv10 | 600 | Li4Ga2 | 15.145 | 24 | −40.16641 | 0.007 | 0.0236 |
| VASP | r2scan+rvv10 | 600 | Li4Ga2 | 15.145 | 92 | −40.10971 | 0.037 | 0.0503 |
| VASP | r2scan+rvv10 (spin) | 500 | Li2O1 | 7.961 | 16 | −19.90133 |  | 0.0000 |
| VASP | r2scan+rvv10 | 600 | Li2O1 | 7.968 | 10 | −19.90801 | 0.002 | 0.0000 |
| VASP | r2scan+rvv10 | 600 | Li2O1 | 7.968 | 35 | −19.90823 | 0.003 | 0.0000 |
| VASP | r2scan+rvv10 (spin) | 500 | Mg1O1 | 9.263 | 16 | −15.89598 |  | 0.0000 |
| VASP | r2scan+rvv10 | 600 | Mg1O1 | 9.173 | 16 | −15.89379 | 0.041 | 0.0000 |
| VASP | r2scan+rvv10 | 600 | Mg1O1 | 9.173 | 47 | −15.89402 | 0.042 | 0.0000 |
